# Excerpts of the DFT runs: Cs2SrRhCl7

Calculated with VASP (r²SCAN+rVV10).

The nominal charges in Cs2SrRhCl7 are Cs +1, Sr +2, Rh +3 and Cl -1.

VASP, the last line of OSZICAR for every state that had DFT:
polymorph S1, state S1, 22 atoms: 1 F= -.31493747E+03 E0= -.31493747E+03  d E =-.197969E-15
    E0 / atoms = -314.93747 / 22 = -14.31534 eV
polymorph S1, state S4, 22 atoms: 1 F= -.31487385E+03 E0= -.31487385E+03  d E =-.167091E-14
    E0 / atoms = -314.87385 / 22 = -14.31245 eV
polymorph S1, state F3-1, 22 atoms: 1 F= -.31487375E+03 E0= -.31487375E+03  d E =-.508179E-24
    E0 / atoms = -314.87375 / 22 = -14.31244 eV
polymorph F1, state F1-1, 44 atoms: 1 F= -.62972964E+03 E0= -.62972964E+03  d E =-.215424E-51
    E0 / atoms = -629.72964 / 44 = -14.31204 eV
polymorph S7, state S7, 44 atoms: 1 F= -.62954844E+03 E0= -.62954844E+03  d E =-.161441E-17
    E0 / atoms = -629.54844 / 44 = -14.30792 eV
polymorph S44, state S44, 22 atoms: 1 F= -.31454328E+03 E0= -.31454328E+03  d E =-.157120E-44
    E0 / atoms = -314.54328 / 22 = -14.29742 eV
polymorph S97, state S97, 22 atoms: 1 F= -.31437541E+03 E0= -.31437541E+03  d E =-.927661E-42
    E0 / atoms = -314.37541 / 22 = -14.28979 eV
polymorph S74, state S74, 22 atoms: 1 F= -.31430537E+03 E0= -.31430537E+03  d E =-.150925E-60
    E0 / atoms = -314.30537 / 22 = -14.28661 eV
polymorph F1, state F1-SQS, 44 atoms: 1 F= -.62796017E+03 E0= -.62796017E+03  d E =-.675613E-35
    E0 / atoms = -627.96017 / 44 = -14.27182 eV
The same for the competing phases that are in no reaction up to 1200 K:
Rh, 1 atom: 1 F= -.22945673E+02 E0= -.22942594E+02  d E =-.615833E-02
    E0 / atoms = -22.94259 / 1 = -22.94259 eV
Cl2 (a lone molecule), 2 atoms: 1 F= -.11448262E+02 E0= -.11448262E+02  d E =-.978963E-17
    E0 / atoms = -11.44826 / 2 = -5.72413 eV
ClCs (a lone molecule), 2 atoms: 1 F= -.34589168E+02 E0= -.34589168E+02  d E =-.115688E-23
    E0 / atoms = -34.58917 / 2 = -17.29458 eV

VASP's OSZICAR for state S1:
       N       E                     dE             d eps       ncg     rms          rms(c)
DAV:   1    -0.314975843842E+03   -0.31498E+03   -0.50627E+00  4350   0.813E+00    0.128E+01
DAV:   2    -0.314943920868E+03    0.31923E-01   -0.31806E-01  5505   0.377E+00    0.695E+00
DAV:   3    -0.314957169772E+03   -0.13249E-01   -0.13818E-01  5280   0.248E+00    0.144E+00
DAV:   4    -0.314936366928E+03    0.20803E-01   -0.46148E-02  5385   0.168E+00    0.312E-01
DAV:   5    -0.314937423520E+03   -0.10566E-02   -0.10264E-02  4635   0.272E-01    0.393E-01
DAV:   6    -0.314937456930E+03   -0.33411E-04   -0.61772E-04  5910   0.814E-02    0.379E-01
DAV:   7    -0.314937476560E+03   -0.19630E-04   -0.48925E-05  4815   0.265E-02    0.247E-01
DAV:   8    -0.314937487655E+03   -0.11095E-04   -0.14818E-04  5565   0.573E-02    0.128E-01
DAV:   9    -0.314937474611E+03    0.13044E-04   -0.23292E-05  3615   0.141E-02    0.108E-01
DAV:  10    -0.314937466376E+03    0.82351E-05   -0.10006E-05  2490   0.116E-02    0.671E-02
DAV:  11    -0.314937464045E+03    0.23305E-05   -0.16871E-05  3795   0.126E-02
   1 F= -.31493746E+03 E0= -.31493746E+03  d E =-.167715E-12

VASP's OUTCAR for state S1, positions and forces, with the atoms in the order Cl Cl Cl Cl Cl Cl Cl Cl Cl Cl Cl Cl Cl Cl Sr Sr Rh Rh Cs Cs Cs Cs:
 POSITION                                       TOTAL-FORCE (eV/Angst)
 -----------------------------------------------------------------------------------
      1.74465      1.80992     12.96871         0.004757      0.000571      0.002955
      0.03941      3.49929     10.68578        -0.007693      0.001198      0.001444
      1.62602      1.85619      8.26561         0.002141     -0.000460      0.004971
      3.38644      7.12462      2.60546         0.007693      0.001198     -0.001444
      3.36830      3.49467     10.61244         0.011472     -0.005473      0.004622
      1.68120      5.43525      0.32253        -0.004757      0.000571     -0.002955
      0.05755      7.11999      2.67880        -0.011472     -0.005473     -0.004622
      3.39567      3.80107      2.65518         0.008436      0.000181      0.001118
      3.37788      0.18254     10.55911         0.011476      0.004692      0.003523
     -1.65949      4.10696      6.98914         0.000465     -0.001872     -0.004489
      0.03019      0.17574     10.63606        -0.008436      0.000181     -0.001118
      0.04797      3.80786      2.73213        -0.011476      0.004692     -0.003523
      5.08534      0.48163      6.30209        -0.000465     -0.001872      0.004489
      1.79983      5.48152      5.02563        -0.002141     -0.000460     -0.004971
     -1.61421      1.89036      8.81463        -0.002332      0.000491     -0.002288
      5.04006      5.51568      4.47661         0.002332      0.000491      0.002288
      1.70160      1.83512     10.63738        -0.002041      0.000162      0.000497
      1.72425      5.46045      2.65386         0.002041      0.000162     -0.000497
      1.75207      5.45509     13.15301         0.001065      0.000883      0.006401
      1.67378      1.82977      0.13823        -0.001065      0.000883     -0.006401
      1.76978      1.81740      4.97556        -0.001944     -0.000373      0.002540
      1.65607      5.44272      8.31568         0.001944     -0.000373     -0.002540
 -----------------------------------------------------------------------------------
    total drift:                               -0.000000      0.006773      0.000001
